# Optical properties: Ba5Eu2Se4O16, polymorph S11

The nominal charges in Ba5Eu2Se4O16 are Ba +2, Eu +3, Se +4 and O -2.

Optical properties of Ba5Eu2Se4O16 in polymorph S11
Structure: S11 (P-1), 54 atoms
Spins: collinear, with opposed sublattices, the lowest order found in this cell; U − J: Eu 6.7 eV, as calculated in VASP for this composition, chosen within the range tried to match HSE06's gap
Not the lowest electronic state: S11 (P-1) ended 0.13 eV per cell above another run from the same start
Method: independent electrons in r²SCAN+rVV10+U, shifted by 0.21 eV to HSE06's gap
Left out: excitons, local fields (not in the ±; a field response has them), transitions that need a phonon, spin–orbit coupling in the spectrum, bands over 18 eV up, transitions within an open shell
Not converged: absorption just above the edge, and so its onset and a film's efficiency
HSE06 on one mesh only, with no error bar: S11 (P-1), 2×2×1
Doubtful: the gap with the spin–orbit change, which rests on one run with no control of the 4f orbitals' filling. The change is far larger than in S1's magnetic calculations
Not in the ±: with an open f shell, so large a change of the gap by spin–orbit coupling may partly be a change of that shell's filling, which wasn't tested
Not in the ±: the last pass of the run with spin–orbit coupling diverged, so the gap with that change is false


VASP, diagonal of the static dielectric tensor before the shift (principal values and birefringence use the whole tensor)
     E(ev)        X           Y           Z
    0.000000    3.608505    3.639347    3.440717

VASP, HSE06's levels at the band edges (eV; both spins have the same)
 spin component 1
 k-point     1 :       0.0000    0.0000    0.0000
  band No.  band energies     occupation
    203       2.6800      1.00000
    204       3.0687      1.00000
    205       6.2722      0.00000
    206       6.3303      0.00000
 spin component 1
 k-point     4 :       0.5000    0.5000    0.0000
  band No.  band energies     occupation
    203       2.4331      1.00000
    204       2.4850      1.00000
    205       6.1846      0.00000
    206       6.2388      0.00000

Direct transitions in r²SCAN+rVV10+U, with oscillator strengths f along x, y, z
lowest: 2.930 eV at (0, 0.5, 0.5), (O p 86%) → (Eu f 96%), f = 0.0000, 0.0000, 0.0001
no single one among the 20 lowest at each point (from at most the 11 highest filled bands to at most the 7 lowest empty ones) has f ≥ 0.05

First and highest prominent peaks of the mean ε₂ below 13 eV
7.54 eV: 3.77, O p → O p 22% and O p → Ba d 20%
10.10 eV: 4.32, O p → Ba d 17% and O p → O p 15%

Colour of daylight after 10 µm (CIELAB)
after the shift: L* 100, a* 0, b* 0
with no shift: L* 100, a* 0, b* 0

Values (± is the change between k-meshes, and at least the last digit)
Gap in r²SCAN+rVV10+U (eV): 2.90
Gap in HSE06 (eV): 3.12
Least direct gap after the shift (eV): 3.14
Gap in HSE06 with r²SCAN+U's spin–orbit change (eV): 2.34
Mean electronic permittivity after the shift: 3.50 ± 0.08
Most that the missing bands could add to it, by the sum rule: 0.72
Mean permittivity with no shift: 3.56
Mean index at 589 nm: 1.917 ± 0.024
Birefringence at 589 nm without local fields: 0.106 ± 0.016
Abbe number: 27 ± 1
Energy at which absorption first reaches 1 per µm (eV): 3.57 ± 0.01
Absorption 0.5 eV above the least direct gap (1/µm): 0.9 ± 0.5
Ideal solar efficiency of a 500 nm film (%): 0.9 ± 0.2
Solar limit of a perfect absorber with the same gap (%): 3.3 ± 0.1



Wall time and hardware
r²SCAN+rVV10+U, self-consistent (for the spectrum; the 2 passes that it took to settle the electrons), in VASP at 600 eV, 54 atoms of S11 (P-1), 8 k-points, 270 bands: 7250 s on 60 CPU cores (AMD EPYC)
r²SCAN+rVV10+U, dielectric function at the held density (for the spectrum), in VASP at 600 eV, 54 atoms of S11 (P-1), 2 k-points, 480 bands: 189 s on 60 CPU cores (AMD EPYC)
r²SCAN+rVV10+U, dielectric function at the held density (for the spectrum), in VASP at 600 eV, 54 atoms of S11 (P-1), 8 k-points, 480 bands: 881 s on 60 CPU cores (AMD EPYC)
r²SCAN+rVV10+U, dipoles at single k-points at the held density (for the spectrum), in VASP at 600 eV, 54 atoms of S11 (P-1), 4 k-points, 300 bands: 1128 s on 60 CPU cores (AMD EPYC)
r²SCAN+U, self-consistent (for HSE06's gap), in VASP at 500 eV, 54 atoms of S11 (P-1), 4 k-points, 265 bands: 1998 s on 16 CPU cores (Intel(R) Xeon(R) Processor @ 2.80GHz)
r²SCAN+U, continued with the band edges' points (for HSE06's gap), in VASP at 500 eV, 54 atoms of S11 (P-1), 6 k-points, 266 bands: 1130 s on 16 CPU cores (Intel(R) Xeon(R) Processor @ 2.80GHz)
HSE06, self-consistent from converged r²SCAN+U orbitals (for HSE06's gap), in VASP at 500 eV, 54 atoms of S11 (P-1), 6 k-points, 240 bands: 16995 s on 16 CPU cores (Intel(R) Xeon(R) Processor @ 2.80GHz)
r²SCAN+U, self-consistent (for the spin–orbit change), in VASP at 500 eV, 54 atoms of S11 (P-1), 4 k-points, 270 bands: 1294 s on 60 CPU cores (AMD EPYC)
r²SCAN+U, continued with the band edges' points (for the spin–orbit change), in VASP at 500 eV, 54 atoms of S11 (P-1), 6 k-points, 265 bands: 253 s on 60 CPU cores (AMD EPYC)
Rough PBE+U steps, only to start the orbitals of spinors (for the spin–orbit change), in VASP at 500 eV, 54 atoms of S11 (P-1), 4 k-points, 540 bands: 723 s on 60 CPU cores (AMD EPYC)
r²SCAN+U with spin–orbit coupling, self-consistent (for the spin–orbit change), in VASP at 500 eV, 54 atoms of S11 (P-1), 4 k-points, 540 bands: 776 s on 60 CPU cores (AMD EPYC)
r²SCAN+U with spin–orbit coupling, continued with the band edges' points (for the spin–orbit change), in VASP at 500 eV, 54 atoms of S11 (P-1), 6 k-points, 530 bands: 3409 s on 60 CPU cores (AMD EPYC)

Further known sources of error: the limited number of empty bands; the choice of spin order or orbital filling.
